# More states and competing phases in DFT: Mg3TeI10

DFT here is VASP in r²SCAN+rVV10.

S12, as DFT relaxed it:
P1; a 11.033, b 14.406, c 14.460, α 89.8, β 70.9, γ 73.9
Mg 0.360 0.501 0.316
Mg 0.160 0.502 0.116
Mg 0.960 0.502 0.416
Mg 0.561 0.501 0.015
Mg 0.948 0.000 0.508
Mg 0.759 0.502 0.217
Mg 0.361 0.501 0.815
Mg 0.160 0.500 0.616
Mg 0.960 0.501 0.915
Mg 0.561 0.501 0.515
Mg 0.356 0.999 0.406
Mg 0.760 0.501 0.716
Te 0.750 0.007 0.294
Te 0.179 0.004 0.179
Te 0.737 0.994 0.814
Te 0.173 0.001 0.715
I 0.113 0.622 0.294
I 0.209 0.380 0.437
I 0.504 0.125 0.443
I 0.008 0.382 0.238
I 0.311 0.124 0.248
I 0.118 0.130 0.046
I 0.903 0.130 0.353
I 0.211 0.879 0.358
I 0.810 0.380 0.038
I 0.706 0.128 0.148
I 0.816 0.878 0.452
I 0.606 0.877 0.259
I 0.512 0.622 0.194
I 0.411 0.879 0.052
I 0.008 0.877 0.147
I 0.911 0.623 0.094
I 0.711 0.623 0.395
I 0.409 0.381 0.136
I 0.608 0.381 0.337
I 0.311 0.621 0.494
I 0.112 0.620 0.794
I 0.209 0.381 0.938
I 0.514 0.128 0.945
I 0.008 0.381 0.737
I 0.308 0.127 0.748
I 0.110 0.124 0.542
I 0.915 0.125 0.853
I 0.218 0.874 0.853
I 0.809 0.381 0.537
I 0.713 0.125 0.646
I 0.801 0.873 0.956
I 0.605 0.878 0.757
I 0.512 0.621 0.694
I 0.412 0.878 0.554
I 0.013 0.872 0.650
I 0.912 0.622 0.594
I 0.710 0.622 0.895
I 0.409 0.379 0.637
I 0.609 0.381 0.837
I 0.310 0.623 0.993
Mg has 6 I at 2.84–3.04 Å; Te has 6 I at 2.75–3.29 Å.

The relaxation of S12 on the coarser k-mesh, printed by the script:
step    energy/eV  volume/Å³  force/(eV/Å)  pressure/GPa  cycles
   1  -1168.90423   2019.806        0.2602         0.821      12
   2  -1168.98046   2059.428        0.2598         0.485      11
   3  -1169.05062   2077.479        0.0304          0.01      10

VASP's OSZICAR for S12, on the final 3×2×2 k-mesh:
       N       E                     dE             d eps       ncg     rms          rms(c)
DAV:   1    -0.116959096729E+04   -0.11696E+04   -0.12144E+01  3840   0.788E+00    0.782E+00
DAV:   2    -0.116917286684E+04    0.41810E+00   -0.15814E+00  3876   0.249E+00    0.101E+01
DAV:   3    -0.116916821644E+04    0.46504E-02   -0.18360E-01  4404   0.668E-01    0.838E+00
DAV:   4    -0.116911060593E+04    0.57611E-01   -0.77471E-02  4476   0.636E-01    0.331E+00
DAV:   5    -0.116910793664E+04    0.26693E-02   -0.83652E-02  4248   0.451E-01    0.127E+00
DAV:   6    -0.116910795530E+04   -0.18659E-04   -0.84187E-03  4284   0.144E-01    0.106E+00
DAV:   7    -0.116910743640E+04    0.51889E-03   -0.79836E-04  4092   0.498E-02    0.840E-01
DAV:   8    -0.116910682729E+04    0.60912E-03   -0.33295E-03  4020   0.115E-01    0.373E-01
DAV:   9    -0.116910695989E+04   -0.13260E-03   -0.18225E-03  4236   0.624E-02    0.354E-01
DAV:  10    -0.116910687562E+04    0.84266E-04   -0.13097E-04  3960   0.234E-02    0.194E-01
DAV:  11    -0.116910687273E+04    0.28963E-05   -0.11926E-04  4056   0.151E-02
   1 F= -.11691069E+04 E0= -.11691069E+04  d E =-.325103E-18

S13, as DFT relaxed it:
P1; a 7.219, b 11.039, c 28.357, α 93.2, β 92.6, γ 109.1
Mg 0.400 0.551 0.759
Mg 0.800 0.350 0.759
Mg 0.201 0.150 0.759
Mg 0.001 0.750 0.759
Mg 0.002 0.000 0.003
Mg 0.600 0.950 0.758
Mg 0.732 0.050 0.247
Mg 0.132 0.850 0.247
Mg 0.533 0.649 0.247
Mg 0.333 0.250 0.247
Mg 0.334 0.499 0.491
Mg 0.932 0.450 0.247
Te 0.720 0.272 0.491
Te 0.616 0.228 0.003
Te 0.388 0.772 0.003
Te 0.947 0.726 0.491
I 0.450 0.339 0.700
I 0.150 0.362 0.818
I 0.125 0.585 0.941
I 0.550 0.161 0.817
I 0.528 0.390 0.941
I 0.919 0.186 0.943
I 0.302 0.987 0.941
I 0.616 0.710 0.551
I 0.950 0.962 0.817
I 0.720 0.789 0.943
I 0.417 0.313 0.551
I 0.807 0.110 0.553
I 0.049 0.538 0.700
I 0.209 0.913 0.553
I 0.035 0.512 0.554
I 0.852 0.138 0.700
I 0.251 0.938 0.699
I 0.750 0.562 0.818
I 0.350 0.763 0.817
I 0.650 0.738 0.700
I 0.783 0.838 0.189
I 0.483 0.861 0.306
I 0.458 0.084 0.430
I 0.882 0.661 0.306
I 0.860 0.889 0.430
I 0.252 0.686 0.431
I 0.634 0.486 0.429
I 0.283 0.212 0.063
I 0.281 0.462 0.306
I 0.053 0.288 0.431
I 0.083 0.813 0.063
I 0.477 0.608 0.064
I 0.383 0.037 0.189
I 0.881 0.416 0.064
I 0.702 0.013 0.065
I 0.182 0.637 0.188
I 0.581 0.438 0.188
I 0.083 0.062 0.307
I 0.683 0.263 0.306
I 0.984 0.237 0.188
Mg has 6 I at 2.88–2.94 Å; Te has 6 I at 2.77–3.24 Å.

The relaxation of S13 on the coarser k-mesh, printed by the script:
step    energy/eV  volume/Å³  force/(eV/Å)  pressure/GPa  cycles
   1  -1168.75694   2067.841         0.227         0.805      14
   2  -1168.83318   2108.583        0.2246         0.486      11
   3  -1168.90057   2127.329        0.0203          0.01      10

VASP's OSZICAR for S13, on the final 4×3×1 k-mesh:
       N       E                     dE             d eps       ncg     rms          rms(c)
DAV:   1    -0.116949455971E+04   -0.11695E+04   -0.12697E+01  3312   0.783E+00    0.783E+00
DAV:   2    -0.116902119754E+04    0.47336E+00   -0.14295E+00  3384   0.227E+00    0.104E+01
DAV:   3    -0.116903123536E+04   -0.10038E-01   -0.15215E-01  3900   0.591E-01    0.870E+00
DAV:   4    -0.116896701248E+04    0.64223E-01   -0.97496E-02  3468   0.581E-01    0.425E+00
DAV:   5    -0.116896461534E+04    0.23971E-02   -0.62233E-02  3756   0.382E-01    0.180E+00
DAV:   6    -0.116896413094E+04    0.48441E-03   -0.43829E-03  3768   0.110E-01    0.140E+00
DAV:   7    -0.116896354410E+04    0.58684E-03   -0.10779E-03  3660   0.596E-02    0.978E-01
DAV:   8    -0.116896331392E+04    0.23018E-03   -0.24102E-03  3660   0.910E-02    0.359E-01
DAV:   9    -0.116896334904E+04   -0.35117E-04   -0.66731E-04  3576   0.472E-02    0.291E-01
DAV:  10    -0.116896335636E+04   -0.73180E-05   -0.70790E-05  3516   0.128E-02
   1 F= -.11689634E+04 E0= -.11689634E+04  d E =-.166754E-12

S15, as DFT relaxed it:
P1; a 7.218, b 11.034, c 14.610, α 71.0, β 80.6, γ 70.9
Mg 0.400 0.198 0.500
Mg 0.797 0.398 0.500
Mg 0.199 0.598 0.500
Mg 0.000 0.999 0.499
Mg 0.199 0.599 0.000
Mg 0.599 0.799 0.499
Te 0.395 0.207 0.000
Te 0.601 0.795 0.000
I 0.451 0.350 0.620
I 0.148 0.447 0.380
I 0.115 0.353 0.122
I 0.548 0.647 0.380
I 0.507 0.552 0.123
I 0.919 0.737 0.125
I 0.305 0.947 0.125
I 0.289 0.839 0.874
I 0.949 0.847 0.378
I 0.704 0.151 0.127
I 0.090 0.254 0.873
I 0.480 0.451 0.877
I 0.050 0.150 0.621
I 0.887 0.652 0.876
I 0.694 0.048 0.874
I 0.849 0.551 0.621
I 0.250 0.750 0.621
I 0.749 0.248 0.378
I 0.347 0.047 0.380
I 0.652 0.950 0.619
Mg has 6 I at 2.90–2.94 Å; Te has 6 I at 2.91–3.07 Å.

The relaxation of S15 on the coarser k-mesh, printed by the script:
step   energy/eV  volume/Å³  force/(eV/Å)  pressure/GPa  cycles
   1   -584.2516   1006.263        0.2334         0.847      14
   2  -584.29643   1026.511        0.2309         0.495       8
   3  -584.32731   1037.663        0.0132         0.017       9

VASP's OSZICAR for S15, on the final 4×3×2 k-mesh:
       N       E                     dE             d eps       ncg     rms          rms(c)
DAV:   1    -0.584619405230E+03   -0.58462E+03   -0.61698E+00  3328   0.771E+00    0.525E+00
DAV:   2    -0.584389783726E+03    0.22962E+00   -0.75745E-01  3472   0.240E+00    0.774E+00
DAV:   3    -0.584391534193E+03   -0.17505E-02   -0.94699E-02  4024   0.654E-01    0.644E+00
DAV:   4    -0.584365305434E+03    0.26229E-01   -0.37382E-02  3608   0.517E-01    0.294E+00
DAV:   5    -0.584361607484E+03    0.36980E-02   -0.32140E-02  3808   0.396E-01    0.101E+00
DAV:   6    -0.584361703445E+03   -0.95961E-04   -0.41009E-03  3824   0.137E-01    0.781E-01
DAV:   7    -0.584361541336E+03    0.16211E-03   -0.21148E-04  3720   0.370E-02    0.685E-01
DAV:   8    -0.584361164170E+03    0.37717E-03   -0.12108E-03  3888   0.101E-01    0.405E-01
DAV:   9    -0.584361253146E+03   -0.88976E-04   -0.86648E-04  3888   0.589E-02    0.310E-01
DAV:  10    -0.584361209429E+03    0.43717E-04   -0.16245E-04  3536   0.340E-02    0.138E-01
DAV:  11    -0.584361213121E+03   -0.36922E-05   -0.53380E-05  3704   0.159E-02
   1 F= -.58436121E+03 E0= -.58436121E+03  d E =-.114071E-10

S16, as DFT relaxed it:
P1; a 7.214, b 11.035, c 14.376, α 74.0, β 89.8, γ 70.9
Mg 0.951 0.105 0.837
Mg 0.352 0.303 0.839
Mg 0.751 0.502 0.840
Mg 0.553 0.902 0.839
Mg 0.052 0.901 0.339
Mg 0.150 0.703 0.840
Te 0.651 0.705 0.339
Te 0.857 0.293 0.339
I 0.044 0.253 0.959
I 0.263 0.151 0.717
I 0.146 0.049 0.461
I 0.660 0.353 0.719
I 0.555 0.248 0.466
I 0.955 0.452 0.464
I 0.340 0.661 0.465
I 0.956 0.761 0.213
I 0.062 0.551 0.719
I 0.751 0.850 0.463
I 0.763 0.147 0.217
I 0.153 0.349 0.212
I 0.642 0.056 0.959
I 0.549 0.553 0.214
I 0.356 0.949 0.216
I 0.441 0.455 0.961
I 0.841 0.654 0.960
I 0.862 0.950 0.719
I 0.460 0.752 0.719
I 0.241 0.855 0.960
Mg has 6 I at 2.90–2.94 Å; Te has 6 I at 2.91–3.07 Å.

The relaxation of S16 on the coarser k-mesh, printed by the script:
step   energy/eV  volume/Å³  force/(eV/Å)  pressure/GPa  cycles
   1  -584.26156   1004.326        0.2302         0.842      12
   2  -584.30497   1024.535        0.2263         0.484      11
   3  -584.33494   1034.865        0.0161         0.023       9

VASP's OSZICAR for S16, on the final 4×3×2 k-mesh:
       N       E                     dE             d eps       ncg     rms          rms(c)
DAV:   1    -0.584614587492E+03   -0.58461E+03   -0.61670E+00  3328   0.771E+00    0.524E+00
DAV:   2    -0.584385743328E+03    0.22884E+00   -0.75913E-01  3488   0.241E+00    0.773E+00
DAV:   3    -0.584387622977E+03   -0.18796E-02   -0.94686E-02  4024   0.654E-01    0.642E+00
DAV:   4    -0.584361455206E+03    0.26168E-01   -0.37558E-02  3624   0.520E-01    0.294E+00
DAV:   5    -0.584358008108E+03    0.34471E-02   -0.32147E-02  3788   0.394E-01    0.101E+00
DAV:   6    -0.584358093935E+03   -0.85827E-04   -0.39589E-03  3832   0.135E-01    0.782E-01
DAV:   7    -0.584357932033E+03    0.16190E-03   -0.20495E-04  3712   0.365E-02    0.687E-01
DAV:   8    -0.584357555406E+03    0.37663E-03   -0.12248E-03  3824   0.101E-01    0.407E-01
DAV:   9    -0.584357641518E+03   -0.86111E-04   -0.84413E-04  3872   0.580E-02    0.306E-01
DAV:  10    -0.584357601494E+03    0.40023E-04   -0.14325E-04  3544   0.323E-02    0.142E-01
DAV:  11    -0.584357605208E+03   -0.37133E-05   -0.52651E-05  3704   0.156E-02
   1 F= -.58435761E+03 E0= -.58435761E+03  d E =-.959796E-22

S17, as DFT relaxed it:
P1; a 11.081, b 14.503, c 14.554, α 100.2, β 102.6, γ 109.1
Mg 0.339 0.894 0.724
Mg 0.440 0.624 0.499
Mg 0.643 0.931 0.501
Mg 0.043 0.020 0.498
Mg 0.452 0.620 0.001
Mg 0.853 0.733 0.501
Mg 0.252 0.325 0.501
Mg 0.456 0.124 0.498
Mg 0.654 0.430 0.505
Mg 0.058 0.529 0.499
Mg 0.453 0.130 0.003
Mg 0.853 0.228 0.503
Te 0.682 0.435 0.005
Te 0.224 0.320 0.005
Te 0.684 0.929 0.006
Te 0.223 0.814 0.008
I 0.806 0.531 0.387
I 0.506 0.826 0.632
I 0.400 0.749 0.874
I 0.699 0.629 0.624
I 0.601 0.559 0.879
I 0.809 0.860 0.881
I 0.997 0.658 0.882
I 0.301 0.190 0.124
I 0.896 0.930 0.626
I 0.206 0.958 0.870
I 0.702 0.291 0.125
I 0.906 0.592 0.135
I 0.607 0.231 0.382
I 0.107 0.393 0.134
I 0.506 0.506 0.134
I 0.003 0.324 0.381
I 0.202 0.124 0.381
I 0.301 0.038 0.629
I 0.097 0.724 0.631
I 0.406 0.425 0.383
I 0.800 0.029 0.382
I 0.501 0.325 0.622
I 0.402 0.254 0.877
I 0.705 0.132 0.628
I 0.590 0.054 0.870
I 0.803 0.363 0.878
I 0.999 0.163 0.876
I 0.307 0.696 0.129
I 0.905 0.429 0.624
I 0.202 0.460 0.880
I 0.702 0.795 0.129
I 0.905 0.092 0.129
I 0.597 0.729 0.385
I 0.105 0.891 0.132
I 0.504 0.003 0.128
I 0.994 0.827 0.382
I 0.200 0.620 0.380
I 0.300 0.524 0.624
I 0.101 0.225 0.621
I 0.408 0.932 0.385
Mg has 5 or 6 I at 2.79–3.01 Å; Te has 6 I at 2.74–3.28 Å.

The relaxation of S17 on the coarser k-mesh, printed by the script:
step    energy/eV  volume/Å³  force/(eV/Å)  pressure/GPa  cycles
   1  -1168.24407   2021.588        0.2671         0.829      10
   2  -1168.31915   2062.279        0.2682         0.481      11
   3    -1168.394   2077.606        0.0359         0.001       9

VASP's OSZICAR for S17, on the final 3×2×2 k-mesh:
       N       E                     dE             d eps       ncg     rms          rms(c)
DAV:   1    -0.116883215328E+04   -0.11688E+04   -0.11889E+01  3780   0.755E+00    0.769E+00
DAV:   2    -0.116851339462E+04    0.31876E+00   -0.97661E-01  4104   0.190E+00    0.928E+00
DAV:   3    -0.116851762657E+04   -0.42319E-02   -0.12418E-01  4428   0.531E-01    0.736E+00
DAV:   4    -0.116848374989E+04    0.33877E-01   -0.74303E-02  3948   0.497E-01    0.210E+00
DAV:   5    -0.116848472813E+04   -0.97824E-03   -0.19635E-02  4344   0.216E-01    0.712E-01
DAV:   6    -0.116848458399E+04    0.14414E-03   -0.87539E-04  4524   0.511E-02    0.551E-01
DAV:   7    -0.116848444771E+04    0.13628E-03   -0.24378E-04  4548   0.317E-02    0.354E-01
DAV:   8    -0.116848440654E+04    0.41171E-04   -0.45705E-04  4248   0.444E-02    0.144E-01
DAV:   9    -0.116848441636E+04   -0.98175E-05   -0.17352E-04  4044   0.222E-02    0.989E-02
DAV:  10    -0.116848441733E+04   -0.97501E-06   -0.12468E-05  2124   0.594E-03
   1 F= -.11684844E+04 E0= -.11684844E+04  d E =-.334096E-11

S18, as DFT relaxed it:
P1; a 7.215, b 11.036, c 27.641, α 88.5, β 85.3, γ 70.9
Mg 0.075 0.471 0.420
Mg 0.675 0.271 0.419
Mg 0.276 0.071 0.419
Mg 0.477 0.672 0.420
Mg 0.160 0.473 0.170
Mg 0.874 0.871 0.420
Mg 0.510 0.270 0.920
Mg 0.108 0.071 0.920
Mg 0.708 0.871 0.919
Mg 0.908 0.472 0.919
Mg 0.591 0.273 0.670
Mg 0.307 0.672 0.919
Te 0.561 0.669 0.170
Te 0.355 0.081 0.170
Te 0.993 0.470 0.670
Te 0.787 0.881 0.670
I 0.391 0.473 0.480
I 0.762 0.470 0.359
I 0.071 0.277 0.231
I 0.359 0.274 0.359
I 0.661 0.076 0.233
I 0.262 0.871 0.233
I 0.877 0.663 0.233
I 0.253 0.662 0.107
I 0.961 0.070 0.359
I 0.466 0.474 0.231
I 0.442 0.276 0.108
I 0.053 0.076 0.107
I 0.791 0.670 0.480
I 0.657 0.872 0.107
I 0.851 0.476 0.108
I 0.990 0.269 0.480
I 0.588 0.073 0.480
I 0.160 0.672 0.360
I 0.562 0.871 0.360
I 0.190 0.871 0.480
I 0.022 0.871 0.980
I 0.194 0.270 0.859
I 0.503 0.077 0.731
I 0.795 0.073 0.859
I 0.093 0.877 0.733
I 0.693 0.672 0.732
I 0.308 0.464 0.732
I 0.683 0.463 0.607
I 0.393 0.871 0.859
I 0.897 0.275 0.731
I 0.875 0.077 0.608
I 0.485 0.876 0.606
I 0.424 0.070 0.979
I 0.089 0.672 0.607
I 0.283 0.275 0.608
I 0.622 0.672 0.979
I 0.223 0.471 0.980
I 0.592 0.472 0.859
I 0.994 0.671 0.859
I 0.822 0.273 0.980
Mg has 6 I at 2.90–2.94 Å; Te has 6 I at 2.91–3.07 Å.

The relaxation of S18 on the coarser k-mesh, printed by the script:
step    energy/eV  volume/Å³  force/(eV/Å)  pressure/GPa  cycles
   1  -1168.52355   2010.481        0.2287         0.833       7
   2  -1168.60923   2049.263        0.2239         0.495       9
   3  -1168.66991   2073.015         0.016         0.016      10

VASP's OSZICAR for S18, on the final 4×3×1 k-mesh:
       N       E                     dE             d eps       ncg     rms          rms(c)
DAV:   1    -0.116876243560E+04   -0.11688E+04   -0.11103E+01  3252   0.726E+00    0.885E+00
DAV:   2    -0.116873265410E+04    0.29782E-01   -0.45594E-01  3672   0.125E+00    0.837E+00
DAV:   3    -0.116872638730E+04    0.62668E-02   -0.51198E-02  3828   0.350E-01    0.576E+00
DAV:   4    -0.116871717544E+04    0.92119E-02   -0.26963E-02  3696   0.321E-01    0.421E-01
DAV:   5    -0.116871732430E+04   -0.14887E-03   -0.26542E-03  3816   0.892E-02    0.194E-01
DAV:   6    -0.116871731537E+04    0.89324E-05   -0.21477E-04  3804   0.242E-02    0.172E-01
DAV:   7    -0.116871731195E+04    0.34172E-05   -0.44826E-05  2796   0.185E-02
   1 F= -.11687173E+04 E0= -.11687173E+04  d E =-.414572E-20

S19, as DFT relaxed it:
P1; a 7.216, b 11.035, c 14.572, α 102.5, β 99.2, γ 109.1
Mg 0.892 0.942 0.840
Mg 0.492 0.140 0.839
Mg 0.091 0.340 0.837
Mg 0.290 0.741 0.839
Mg 0.624 0.740 0.339
Mg 0.693 0.540 0.838
Te 0.026 0.544 0.339
Te 0.821 0.132 0.339
I 0.223 0.190 0.960
I 0.161 0.894 0.718
I 0.954 0.985 0.462
I 0.761 0.091 0.718
I 0.566 0.187 0.466
I 0.169 0.392 0.465
I 0.762 0.599 0.464
I 0.295 0.501 0.213
I 0.362 0.292 0.717
I 0.361 0.788 0.463
I 0.493 0.888 0.216
I 0.081 0.086 0.213
I 0.619 0.988 0.959
I 0.682 0.291 0.214
I 0.884 0.688 0.215
I 0.821 0.388 0.958
I 0.422 0.588 0.959
I 0.563 0.692 0.718
I 0.963 0.493 0.718
I 0.022 0.789 0.960
Mg has 6 I at 2.90–2.94 Å; Te has 6 I at 2.91–3.07 Å.

The relaxation of S19 on the coarser k-mesh, printed by the script:
step   energy/eV  volume/Å³  force/(eV/Å)  pressure/GPa  cycles
   1   -584.2613   1006.141         0.225         0.837      14
   2  -584.30359   1026.387        0.2231         0.485       8
   3  -584.33368   1036.342        0.0131         0.016       9

VASP's OSZICAR for S19, on the final 4×3×2 k-mesh:
       N       E                     dE             d eps       ncg     rms          rms(c)
DAV:   1    -0.584614732967E+03   -0.58461E+03   -0.61558E+00  3328   0.771E+00    0.523E+00
DAV:   2    -0.584385224590E+03    0.22951E+00   -0.76508E-01  3536   0.242E+00    0.774E+00
DAV:   3    -0.584386974661E+03   -0.17501E-02   -0.95232E-02  4020   0.657E-01    0.642E+00
DAV:   4    -0.584360720494E+03    0.26254E-01   -0.37512E-02  3672   0.521E-01    0.294E+00
DAV:   5    -0.584357233861E+03    0.34866E-02   -0.32533E-02  3788   0.398E-01    0.100E+00
DAV:   6    -0.584357328028E+03   -0.94167E-04   -0.40710E-03  3824   0.137E-01    0.783E-01
DAV:   7    -0.584357172061E+03    0.15597E-03   -0.20175E-04  3716   0.363E-02    0.690E-01
DAV:   8    -0.584356785824E+03    0.38624E-03   -0.12342E-03  3896   0.102E-01    0.408E-01
DAV:   9    -0.584356878198E+03   -0.92374E-04   -0.87983E-04  3840   0.592E-02    0.319E-01
DAV:  10    -0.584356832237E+03    0.45961E-04   -0.16232E-04  3536   0.342E-02    0.145E-01
DAV:  11    -0.584356836336E+03   -0.40987E-05   -0.54704E-05  3696   0.161E-02
   1 F= -.58435684E+03 E0= -.58435684E+03  d E =-.775684E-12

S20, as DFT relaxed it:
P1; a 7.218, b 11.034, c 14.017, α 96.6, β 94.8, γ 109.1
Mg 0.002 0.086 0.160
Mg 0.602 0.287 0.161
Mg 0.202 0.487 0.161
Mg 0.402 0.888 0.162
Mg 0.002 0.587 0.661
Mg 0.801 0.688 0.161
Te 0.404 0.390 0.661
Te 0.198 0.979 0.661
I 0.903 0.263 0.040
I 0.703 0.112 0.282
I 0.902 0.759 0.538
I 0.299 0.311 0.280
I 0.490 0.958 0.534
I 0.092 0.162 0.535
I 0.705 0.372 0.535
I 0.109 0.422 0.786
I 0.901 0.512 0.281
I 0.294 0.559 0.537
I 0.298 0.808 0.783
I 0.910 0.008 0.788
I 0.305 0.063 0.041
I 0.513 0.213 0.786
I 0.707 0.609 0.784
I 0.504 0.463 0.041
I 0.103 0.663 0.041
I 0.098 0.912 0.281
I 0.500 0.712 0.282
I 0.700 0.862 0.040
Mg has 6 I at 2.90–2.94 Å; Te has 6 I at 2.91–3.07 Å.

The relaxation of S20 on the coarser k-mesh, printed by the script:
step   energy/eV  volume/Å³  force/(eV/Å)  pressure/GPa  cycles
   1  -584.24123    1008.15         0.234          0.85      14
   2  -584.28524   1028.437        0.2313         0.501       8
   3  -584.31678   1039.282        0.0108         0.016       9

VASP's OSZICAR for S20, on the final 4×3×2 k-mesh:
       N       E                     dE             d eps       ncg     rms          rms(c)
DAV:   1    -0.584611968071E+03   -0.58461E+03   -0.61342E+00  3332   0.771E+00    0.524E+00
DAV:   2    -0.584382126162E+03    0.22984E+00   -0.76753E-01  3488   0.242E+00    0.775E+00
DAV:   3    -0.584384010956E+03   -0.18848E-02   -0.95143E-02  4032   0.658E-01    0.644E+00
DAV:   4    -0.584357633393E+03    0.26378E-01   -0.37258E-02  3656   0.522E-01    0.296E+00
DAV:   5    -0.584354120186E+03    0.35132E-02   -0.32760E-02  3768   0.400E-01    0.101E+00
DAV:   6    -0.584354214605E+03   -0.94418E-04   -0.41316E-03  3840   0.138E-01    0.791E-01
DAV:   7    -0.584354061680E+03    0.15292E-03   -0.20002E-04  3704   0.362E-02    0.699E-01
DAV:   8    -0.584353669283E+03    0.39240E-03   -0.12660E-03  3880   0.102E-01    0.413E-01
DAV:   9    -0.584353762277E+03   -0.92994E-04   -0.87128E-04  3896   0.589E-02    0.321E-01
DAV:  10    -0.584353716069E+03    0.46207E-04   -0.15853E-04  3552   0.337E-02    0.148E-01
DAV:  11    -0.584353720451E+03   -0.43821E-05   -0.56548E-05  3680   0.164E-02
   1 F= -.58435372E+03 E0= -.58435372E+03  d E =-.267030E-21

S22, as DFT relaxed it:
P1; a 7.213, b 11.033, c 14.003, α 96.7, β 94.7, γ 109.1
Mg 0.390 0.293 0.494
Mg 0.787 0.092 0.493
Mg 0.190 0.893 0.493
Mg 0.992 0.494 0.495
Mg 0.189 0.392 0.994
Mg 0.590 0.694 0.495
Te 0.385 0.784 0.994
Te 0.591 0.195 0.994
I 0.424 0.070 0.374
I 0.152 0.117 0.614
I 0.089 0.563 0.872
I 0.555 0.918 0.614
I 0.483 0.365 0.871
I 0.894 0.176 0.869
I 0.279 0.968 0.869
I 0.295 0.227 0.119
I 0.955 0.719 0.616
I 0.679 0.763 0.868
I 0.097 0.814 0.121
I 0.486 0.613 0.116
I 0.024 0.268 0.373
I 0.894 0.415 0.117
I 0.701 0.019 0.119
I 0.825 0.868 0.372
I 0.224 0.667 0.374
I 0.756 0.319 0.614
I 0.355 0.516 0.614
I 0.627 0.470 0.374
Mg has 6 I at 2.90–2.94 Å; Te has 6 I at 2.91–3.07 Å.

The relaxation of S22 on the coarser k-mesh, printed by the script:
step   energy/eV  volume/Å³  force/(eV/Å)  pressure/GPa  cycles
   1   -584.2331   1005.704        0.2239          0.86      12
   2  -584.27957   1025.942        0.2214         0.499       8
   3   -584.3099   1037.549        0.0129         0.022       9

VASP's OSZICAR for S22, on the final 4×3×2 k-mesh:
       N       E                     dE             d eps       ncg     rms          rms(c)
DAV:   1    -0.584605306903E+03   -0.58461E+03   -0.61472E+00  3340   0.771E+00    0.524E+00
DAV:   2    -0.584376340445E+03    0.22897E+00   -0.76031E-01  3504   0.241E+00    0.772E+00
DAV:   3    -0.584378191325E+03   -0.18509E-02   -0.94773E-02  4016   0.655E-01    0.640E+00
DAV:   4    -0.584352059451E+03    0.26132E-01   -0.37570E-02  3656   0.523E-01    0.291E+00
DAV:   5    -0.584348753023E+03    0.33064E-02   -0.32108E-02  3764   0.394E-01    0.993E-01
DAV:   6    -0.584348839389E+03   -0.86366E-04   -0.39173E-03  3808   0.134E-01    0.777E-01
DAV:   7    -0.584348679857E+03    0.15953E-03   -0.20041E-04  3712   0.362E-02    0.682E-01
DAV:   8    -0.584348314181E+03    0.36568E-03   -0.12422E-03  3864   0.101E-01    0.404E-01
DAV:   9    -0.584348398829E+03   -0.84648E-04   -0.81691E-04  3848   0.570E-02    0.304E-01
DAV:  10    -0.584348359234E+03    0.39595E-04   -0.12602E-04  3536   0.308E-02    0.144E-01
DAV:  11    -0.584348363478E+03   -0.42438E-05   -0.54908E-05  3712   0.158E-02
   1 F= -.58434836E+03 E0= -.58434836E+03  d E =-.279564E-21

S27, as DFT relaxed it:
P1; a 7.219, b 11.120, c 14.508, α 109.0, β 99.5, γ 102.4
Mg 0.483 0.356 0.631
Mg 0.979 0.663 0.323
Mg 0.984 0.461 0.527
Mg 0.482 0.558 0.430
Mg 0.982 0.052 0.938
Mg 0.480 0.752 0.234
Te 0.482 0.954 0.037
Te 0.984 0.251 0.738
I 0.728 0.807 0.927
I 0.237 0.113 0.131
I 0.742 0.201 0.034
I 0.223 0.908 0.837
I 0.718 0.601 0.136
I 0.240 0.897 0.334
I 0.729 0.407 0.829
I 0.235 0.110 0.630
I 0.742 0.007 0.734
I 0.224 0.307 0.934
I 0.730 0.000 0.232
I 0.233 0.709 0.036
I 0.730 0.599 0.629
I 0.234 0.701 0.532
I 0.236 0.312 0.436
I 0.736 0.412 0.338
I 0.730 0.208 0.531
I 0.236 0.506 0.730
I 0.733 0.800 0.431
I 0.228 0.507 0.236
Mg has 6 I at 2.81–3.13 Å; Te has 6 I at 2.87–3.09 Å.

The relaxation of S27 on the coarser k-mesh, printed by the script:
step   energy/eV  volume/Å³  force/(eV/Å)  pressure/GPa  cycles
   1  -584.26227    1008.74        0.2308         0.875      15
   2  -584.30481   1029.041        0.2369         0.541      11
   3  -584.34261   1040.248        0.0148        -0.004      11

VASP's OSZICAR for S27, on the final 4×3×2 k-mesh:
       N       E                     dE             d eps       ncg     rms          rms(c)
DAV:   1    -0.584616383668E+03   -0.58462E+03   -0.61398E+00  3344   0.766E+00    0.535E+00
DAV:   2    -0.584395245000E+03    0.22114E+00   -0.73385E-01  3536   0.234E+00    0.773E+00
DAV:   3    -0.584397949270E+03   -0.27043E-02   -0.79975E-02  4016   0.618E-01    0.643E+00
DAV:   4    -0.584370154374E+03    0.27795E-01   -0.33402E-02  3776   0.547E-01    0.313E+00
DAV:   5    -0.584367822097E+03    0.23323E-02   -0.41024E-02  3848   0.436E-01    0.110E+00
DAV:   6    -0.584367919698E+03   -0.97601E-04   -0.39113E-03  3760   0.143E-01    0.931E-01
DAV:   7    -0.584367793154E+03    0.12654E-03   -0.17381E-04  3740   0.353E-02    0.840E-01
DAV:   8    -0.584367425256E+03    0.36790E-03   -0.20987E-03  3800   0.130E-01    0.523E-01
DAV:   9    -0.584367536340E+03   -0.11108E-03   -0.11263E-03  3856   0.692E-02    0.456E-01
DAV:  10    -0.584367417680E+03    0.11866E-03   -0.16845E-04  3504   0.356E-02    0.255E-01
DAV:  11    -0.584367417234E+03    0.44595E-06   -0.20575E-04  3664   0.304E-02    0.821E-02
DAV:  12    -0.584367418685E+03   -0.14517E-05   -0.25338E-05  2904   0.116E-02
   1 F= -.58436742E+03 E0= -.58436742E+03  d E =-.778666E-11

S28, as DFT relaxed it:
P1; a 7.220, b 10.819, c 14.338, α 67.8, β 89.9, γ 89.9
Mg 0.251 0.701 0.648
Mg 0.748 0.316 0.340
Mg 0.751 0.911 0.543
Mg 0.248 0.103 0.446
Mg 0.750 0.089 0.956
Mg 0.246 0.493 0.250
Te 0.251 0.894 0.053
Te 0.750 0.489 0.755
I 0.583 0.856 0.945
I 0.920 0.956 0.148
I 0.426 0.144 0.052
I 0.072 0.048 0.853
I 0.566 0.439 0.154
I 0.925 0.542 0.347
I 0.415 0.556 0.846
I 0.086 0.454 0.649
I 0.590 0.247 0.753
I 0.909 0.349 0.951
I 0.417 0.743 0.248
I 0.085 0.647 0.050
I 0.919 0.147 0.547
I 0.582 0.048 0.353
I 0.082 0.849 0.454
I 0.417 0.949 0.645
I 0.579 0.652 0.547
I 0.919 0.753 0.748
I 0.418 0.345 0.449
I 0.076 0.246 0.251
Mg has 6 I at 2.80–3.10 Å; Te has 6 I at 2.87–3.09 Å.

The relaxation of S28 on the coarser k-mesh, printed by the script:
step   energy/eV  volume/Å³  force/(eV/Å)  pressure/GPa  cycles
   1  -584.23644   1005.992        0.2401         0.865      15
   2  -584.27882   1026.234        0.2417         0.528      11
   3  -584.31525   1037.263        0.0193         0.005       9

VASP's OSZICAR for S28, on the final 3×3×2 k-mesh:
       N       E                     dE             d eps       ncg     rms          rms(c)
DAV:   1    -0.584572835293E+03   -0.58457E+03   -0.61585E+00  2384   0.764E+00    0.534E+00
DAV:   2    -0.584363729754E+03    0.20911E+00   -0.70223E-01  2528   0.228E+00    0.768E+00
DAV:   3    -0.584366385558E+03   -0.26558E-02   -0.76011E-02  2872   0.601E-01    0.643E+00
DAV:   4    -0.584339921322E+03    0.26464E-01   -0.31703E-02  2640   0.525E-01    0.319E+00
DAV:   5    -0.584337253841E+03    0.26675E-02   -0.39351E-02  2752   0.431E-01    0.112E+00
DAV:   6    -0.584337361349E+03   -0.10751E-03   -0.40153E-03  2712   0.146E-01    0.940E-01
DAV:   7    -0.584337251570E+03    0.10978E-03   -0.16403E-04  2688   0.341E-02    0.858E-01
DAV:   8    -0.584336851357E+03    0.40021E-03   -0.18885E-03  2744   0.126E-01    0.530E-01
DAV:   9    -0.584336987766E+03   -0.13641E-03   -0.11932E-03  2776   0.709E-02    0.476E-01
DAV:  10    -0.584336857830E+03    0.12994E-03   -0.20330E-04  2520   0.390E-02    0.258E-01
DAV:  11    -0.584336855780E+03    0.20494E-05   -0.19512E-04  2656   0.294E-02    0.820E-02
DAV:  12    -0.584336859158E+03   -0.33780E-05   -0.19776E-05  1864   0.102E-02
   1 F= -.58433686E+03 E0= -.58433686E+03  d E =-.763235E-14

S30, as DFT relaxed it:
P1; a 7.214, b 9.999, c 16.054, α 105.1, β 90.7, γ 110.6
Mg 0.112 0.249 0.625
Mg 0.306 0.634 0.319
Mg 0.508 0.041 0.521
Mg 0.910 0.845 0.425
Mg 0.918 0.860 0.936
Mg 0.716 0.455 0.232
Te 0.518 0.056 0.034
Te 0.720 0.461 0.734
I 0.794 0.944 0.103
I 0.225 0.142 0.947
I 0.637 0.948 0.857
I 0.190 0.756 0.005
I 0.994 0.362 0.308
I 0.438 0.548 0.156
I 0.423 0.543 0.652
I 0.004 0.348 0.800
I 0.611 0.551 0.906
I 0.021 0.749 0.757
I 0.831 0.347 0.058
I 0.403 0.155 0.204
I 0.226 0.146 0.454
I 0.627 0.946 0.355
I 0.802 0.958 0.601
I 0.202 0.758 0.503
I 0.395 0.147 0.699
I 0.830 0.349 0.551
I 0.031 0.751 0.256
I 0.598 0.557 0.404
Mg has 6 I at 2.81–3.11 Å; Te has 6 I at 2.87–3.08 Å.

The relaxation of S30 on the coarser k-mesh, printed by the script:
step   energy/eV  volume/Å³  force/(eV/Å)  pressure/GPa  cycles
   1  -584.18714   1006.377        0.2066         0.884      12
   2  -584.23599   1026.626        0.2093         0.537      11
   3  -584.27531   1039.744        0.0155         0.022       9

VASP's OSZICAR for S30, on the final 4×3×2 k-mesh:
       N       E                     dE             d eps       ncg     rms          rms(c)
DAV:   1    -0.584583035155E+03   -0.58458E+03   -0.62643E+00  3372   0.780E+00    0.535E+00
DAV:   2    -0.584348798093E+03    0.23424E+00   -0.86966E-01  3440   0.257E+00    0.800E+00
DAV:   3    -0.584349720059E+03   -0.92197E-03   -0.93072E-02  4016   0.671E-01    0.666E+00
DAV:   4    -0.584317715534E+03    0.32005E-01   -0.32995E-02  4016   0.595E-01    0.347E+00
DAV:   5    -0.584313042180E+03    0.46734E-02   -0.58687E-02  3880   0.553E-01    0.117E+00
DAV:   6    -0.584313585424E+03   -0.54324E-03   -0.91052E-03  3712   0.212E-01    0.101E+00
DAV:   7    -0.584313524894E+03    0.60530E-04   -0.21467E-04  4000   0.423E-02    0.946E-01
DAV:   8    -0.584313007073E+03    0.51782E-03   -0.80601E-04  3744   0.768E-02    0.680E-01
DAV:   9    -0.584313321224E+03   -0.31415E-03   -0.27513E-03  3744   0.130E-01    0.891E-01
DAV:  10    -0.584312918044E+03    0.40318E-03   -0.16534E-03  3448   0.101E-01    0.271E-01
DAV:  11    -0.584312951847E+03   -0.33803E-04   -0.14106E-04  3616   0.285E-02    0.273E-01
DAV:  12    -0.584312949897E+03    0.19503E-05   -0.11269E-04  3544   0.253E-02    0.786E-02
DAV:  13    -0.584312949985E+03   -0.88174E-07   -0.29924E-05  3320   0.127E-02
   1 F= -.58431295E+03 E0= -.58431295E+03  d E =-.880329E-20

MgTeI6, as DFT relaxed it:
P-31c; a 7.279, b 7.279, c 13.587, α 90.0, β 90.0, γ 120.0
Mg 2a 0.000 0.000 0.250
Te 2d 0.667 0.333 0.250
I 12i 0.680 0.672 0.124
Mg has 6 I at 2.91 Å; Te has 6 I at 2.96 Å.

The relaxation of MgTeI6 on the coarser k-mesh, printed by the script:
step   energy/eV  volume/Å³  force/(eV/Å)  pressure/GPa  cycles
   1  -359.30223    600.216        0.1419         1.005      14
   2  -359.33606    612.297         0.145         0.675       8
   3  -359.36503    623.427        0.0049         0.016       9

VASP's OSZICAR for MgTeI6, on the final 4×4×2 k-mesh:
       N       E                     dE             d eps       ncg     rms          rms(c)
DAV:   1    -0.359542135998E+03   -0.35954E+03   -0.32108E+00  1216   0.727E+00    0.413E+00
DAV:   2    -0.359365971384E+03    0.17616E+00   -0.40488E-01  1240   0.232E+00    0.645E+00
DAV:   3    -0.359374730390E+03   -0.87590E-02   -0.52696E-02  1424   0.637E-01    0.540E+00
DAV:   4    -0.359366834534E+03    0.78959E-02   -0.11242E-02  1344   0.362E-01    0.270E+00
DAV:   5    -0.359365753113E+03    0.10814E-02   -0.63985E-03  1336   0.239E-01    0.101E+00
DAV:   6    -0.359365710030E+03    0.43083E-04   -0.63437E-04  1344   0.676E-02    0.816E-01
DAV:   7    -0.359365624161E+03    0.85868E-04   -0.54074E-05  1312   0.254E-02    0.718E-01
DAV:   8    -0.359365434621E+03    0.18954E-03   -0.76403E-04  1472   0.958E-02    0.302E-01
DAV:   9    -0.359365459639E+03   -0.25018E-04   -0.15136E-04  1256   0.392E-02    0.194E-01
DAV:  10    -0.359365482438E+03   -0.22799E-04   -0.28102E-05  1304   0.173E-02    0.110E-01
DAV:  11    -0.359365473128E+03    0.93099E-05   -0.55759E-06   880   0.922E-03    0.686E-02
DAV:  12    -0.359365466966E+03    0.61619E-05   -0.45175E-06   896   0.731E-03    0.298E-02
DAV:  13    -0.359365464180E+03    0.27868E-05   -0.29649E-06   728   0.544E-03
   1 F= -.35936546E+03 E0= -.35936546E+03  d E =-.741958E-15
